# A shear to the peak of the stress for F1-1: TaBi6SbF40

Its self-consistent runs, the preliminary ones and those for corrections included. Energies and band edges depend on the cutoff and k-points, and different programs and functionals share no zero. A gap that is reported also takes in k-points off these meshes
| Program | Functional | Cutoff (eV) | Cell | Å³/atom | k-points | Energy (eV) | Band edges on its mesh (eV) | Pressure (GPa) | Largest force (eV/Å) |
| --- | --- | --- | --- | --- | --- | --- | --- | --- | --- |
| Our DFT code | r2scan+rvv10 | 500 | Bi6Ta1Sb1F40 | 13.644 | 10 | −123250.38580 | 1.0696 3.6840 | −0.001 | 0.0020 |
| Our DFT code | r2scan+rvv10 | 500 | Bi6Ta1Sb1F40 | 13.644 | 36 | −123250.38585 | 1.0722 3.6840 | −0.001 | 0.0020 |
| Our DFT code | r2scan+rvv10 | 500 | Bi6Ta1Sb1F40 | 13.644 | 16 | −123250.38094 | 1.0670 3.6865 | 0.022 | 0.0017 |
| Our DFT code | r2scan+rvv10 | 500 | Bi6Ta1Sb1F40 | 13.781 | 16 | −123250.37234 | 0.9490 3.5651 | −0.197 | 0.0005 |
| Our DFT code | r2scan+rvv10 | 500 | Bi6Ta1Sb1F40 | 13.781 | 16 | −123250.37034 | 0.9397 3.5658 | −0.188 | 0.0006 |
| Our DFT code | r2scan+rvv10 | 500 | Bi6Ta1Sb1F40 | 13.781 | 16 | −123250.37542 | 0.9425 3.5727 | −0.147 | 0.0008 |
| Our DFT code | r2scan+rvv10 | 500 | Bi6Ta1Sb1F40 | 13.644 | 16 | −123250.37767 | 1.0648 3.6884 | 0.033 | 0.0013 |
| Our DFT code | r2scan+rvv10 | 500 | Bi6Ta1Sb1F40 | 13.644 | 16 | −123250.37837 | 1.0642 3.6895 | 0.047 | 0.0010 |
| Our DFT code | r2scan+rvv10 | 500 | Bi6Ta1Sb1F40 | 13.663 | 16 | −123250.38115 | 1.0502 3.6711 | −0.002 | 0.0018 |
| Our DFT code | r2scan+rvv10 | 500 | Bi6Ta1Sb1F40 | 13.717 | 16 | −123250.30980 | 1.0174 3.6346 | 0.058 | 0.0012 |
| Our DFT code | r2scan+rvv10 | 500 | Bi6Ta1Sb1F40 | 13.762 | 16 | −123250.31038 | 0.9755 3.5974 | −0.005 | 0.0018 |
| Our DFT code | r2scan+rvv10 | 500 | Bi6Ta1Sb1F40 | 13.759 | 16 | −123250.31037 | 0.9774 3.6000 | 0.003 | 0.0014 |
| Our DFT code | r2scan+rvv10 | 500 | Bi6Ta1Sb1F40 | 13.888 | 16 | −123250.09942 | 0.9016 3.5095 | 0.129 | 0.0026 |
| Our DFT code | r2scan+rvv10 | 500 | Bi6Ta1Sb1F40 | 13.981 | 16 | −123250.10291 | 0.8122 3.4348 | 0.014 | 0.0007 |
| Our DFT code | r2scan+rvv10 | 500 | Bi6Ta1Sb1F40 | 13.988 | 16 | −123250.10281 | 0.8054 3.4284 | 0.001 | 0.0024 |
| Our DFT code | r2scan+rvv10 | 500 | Bi6Ta1Sb1F40 | 14.218 | 16 | −123249.82052 | 0.6469 3.2603 | 0.082 | 0.0008 |
| Our DFT code | r2scan+rvv10 | 500 | Bi6Ta1Sb1F40 | 14.307 | 16 | −123249.82444 | 0.5664 3.1916 | −0.005 | 0.0013 |
| Our DFT code | r2scan+rvv10 | 500 | Bi6Ta1Sb1F40 | 14.343 | 16 | −123249.82435 | 0.5397 3.1664 | −0.010 | 0.0008 |
| Our DFT code | r2scan+rvv10 | 500 | Bi6Ta1Sb1F40 | 14.354 | 16 | −123249.82402 | 0.5305 3.1601 | −0.002 | 0.0017 |
| Our DFT code | r2scan+rvv10 | 500 | Bi6Ta1Sb1F40 | 13.874 | 16 | −123250.22035 | 0.8897 3.5131 | −0.013 | 0.0017 |
| Our DFT code | r2scan+rvv10 | 500 | Bi6Ta1Sb1F40 | 13.861 | 16 | −123250.22058 | 0.9020 3.5231 | 0.001 | 0.0012 |
| Our DFT code | r2scan+rvv10 | 500 | Bi6Ta1Sb1F40 | 14.171 | 16 | −123249.96346 | 0.6570 3.2940 | −0.020 | 0.0010 |
| Our DFT code | r2scan+rvv10 | 500 | Bi6Ta1Sb1F40 | 14.143 | 16 | −123249.96492 | 0.6841 3.3147 | 0.001 | 0.0007 |
| Our DFT code | r2scan+rvv10 | 500 | Bi6Ta1Sb1F40 | 14.135 | 16 | −123249.96549 | 0.6928 3.3201 | 0.004 | 0.0017 |
| Our DFT code | r2scan+rvv10 | 500 | Bi6Ta1Sb1F40 | 14.062 | 16 | −123250.03572 | 0.7485 3.3739 | 0.001 | 0.0005 |
| Our DFT code | r2scan+rvv10 | 500 | Bi6Ta1Sb1F40 | 14.245 | 16 | −123249.89231 | 0.6029 3.2404 | −0.011 | 0.0020 |
| Our DFT code | r2scan+rvv10 | 500 | Bi6Ta1Sb1F40 | 14.228 | 16 | −123249.89324 | 0.6187 3.2519 | −0.005 | 0.0011 |
